# Optical properties: CaAlSClO, polymorph S6

The nominal charges in CaAlSClO are Ca +2, Al +3, S -2, Cl -1 and O -2.

Optical properties of CaAlSClO in polymorph S6
Structure: S6 (P1), 60 atoms
Method: independent electrons in r²SCAN+rVV10, shifted by 0.62 eV to HSE06's gap
Left out: excitons, local fields (not in the ±; a field response has them), transitions that need a phonon, spin–orbit coupling in the spectrum, bands over 20 eV up


VASP, static dielectric tensor before the shift
     E(ev)        X           Y           Z          XY          YZ          ZX
    0.000000    3.465639    3.436415    3.536027    0.009004   -0.005891    0.003023

VASP, HSE06's levels at the band edges (eV)
 k-point     3 :       0.0000    0.5000    0.0000
  band No.  band energies     occupation
    191       2.7991      2.00000
    192       3.0733      2.00000
    193       7.4800      0.00000
    194       7.5685      0.00000
 k-point     1 :       0.0000    0.0000    0.0000
  band No.  band energies     occupation
    191       2.7623      2.00000
    192       3.0019      2.00000
    193       7.0305      0.00000
    194       7.7352      0.00000

Direct transitions in r²SCAN+rVV10, with oscillator strengths f along x, y, z
lowest: 3.407 eV at Γ, (S p 88%) → (O s 25%, Al s 24%, Ca s 18% and S s 13%), f = 0.1633, 0.0180, 0.0001

First and highest prominent peaks of the mean ε₂ below 14 eV
7.90 eV: 4.92, S p → Ca d 34% and Cl p → Ca d 26%

Colour of daylight after 10 µm (CIELAB)
after the shift: L* 100, a* 0, b* 0
with no shift: L* 100, a* 0, b* 0

Values (± is the change between k-meshes, and at least the last digit; the spectrum's two meshes share their count along a₂ and a₃)
Gap in r²SCAN+rVV10 (eV): 3.34
Gap in HSE06 (eV): 3.96 ± 0.01
Least direct gap after the shift (eV): 4.02 ± 0.01
Mean electronic permittivity after the shift: 3.31 ± 0.02
Most that the missing bands could add to it, by the sum rule: 0.27
Mean permittivity with no shift: 3.48
Mean index at 589 nm: 1.860 ± 0.005
Birefringence at 589 nm without local fields: 0.026 ± 0.001
Abbe number: 30 ± 1
Energy at which absorption first reaches 1 per µm (eV): 4.50 ± 0.02
Absorption 0.5 eV above the least direct gap (1/µm): 1.2 ± 0.2
Exciton's radius in the hydrogen model (Å): 4.7 (under the model's least radius, 8; binding: no value)



Wall time and hardware
Rough PBE steps, only to start the orbitals (for the spectrum), in VASP at 600 eV, 60 atoms of S6 (P1), 4 k-points, 255 bands: 150 s on 60 CPU cores (Intel(R) Xeon(R) Processor)
r²SCAN+rVV10, self-consistent (for the spectrum), in VASP at 600 eV, 60 atoms of S6 (P1), 4 k-points, 255 bands: 234 s on 60 CPU cores (Intel(R) Xeon(R) Processor)
r²SCAN+rVV10, dielectric function at the held density (for the spectrum), in VASP at 600 eV, 60 atoms of S6 (P1), 8 k-points, 540 bands: 517 s on 60 CPU cores (Intel(R) Xeon(R) Processor)
r²SCAN+rVV10, dielectric function at the held density (for the spectrum), in VASP at 600 eV, 60 atoms of S6 (P1), 12 k-points, 540 bands: 723 s on 60 CPU cores (Intel(R) Xeon(R) Processor)
r²SCAN+rVV10, dipoles at single k-points at the held density (for the spectrum), in VASP at 600 eV, 60 atoms of S6 (P1), 2 k-points, 300 bands: 210 s on 60 CPU cores (Intel(R) Xeon(R) Processor)
Rough PBE steps, only to start the orbitals (for HSE06's gap), in VASP at 500 eV, 60 atoms of S6 (P1), 4 k-points, 255 bands: 100 s on 60 CPU cores (Intel(R) Xeon(R) Processor)
r²SCAN, self-consistent (for HSE06's gap), in VASP at 500 eV, 60 atoms of S6 (P1), 4 k-points, 255 bands: 134 s on 60 CPU cores (Intel(R) Xeon(R) Processor)
r²SCAN, continued with the band edges' points (for HSE06's gap), in VASP at 500 eV, 60 atoms of S6 (P1), 4 k-points, 255 bands: 136 s on 60 CPU cores (Intel(R) Xeon(R) Processor)
HSE06, self-consistent from converged r²SCAN orbitals (for HSE06's gap), in VASP at 500 eV, 60 atoms of S6 (P1), 4 k-points, 255 bands: 603 s on 60 CPU cores (Intel(R) Xeon(R) Processor)
Rough PBE steps, only to start the orbitals (for the error bar of HSE06's gap), in VASP at 500 eV, 60 atoms of S6 (P1), 2 k-points, 255 bands: 55 s on 60 CPU cores (Intel(R) Xeon(R) Processor)
r²SCAN, self-consistent (for the error bar of HSE06's gap), in VASP at 500 eV, 60 atoms of S6 (P1), 2 k-points, 255 bands: 68 s on 60 CPU cores (Intel(R) Xeon(R) Processor)
r²SCAN, continued with the band edges' points (for the error bar of HSE06's gap), in VASP at 500 eV, 60 atoms of S6 (P1), 3 k-points, 250 bands: 96 s on 60 CPU cores (Intel(R) Xeon(R) Processor)
HSE06, self-consistent from converged r²SCAN orbitals (for the error bar of HSE06's gap), in VASP at 500 eV, 60 atoms of S6 (P1), 3 k-points, 260 bands: 282 s on 60 CPU cores (Intel(R) Xeon(R) Processor)

Further known sources of error: the limited number of empty bands.
